# The study of a defect in HSE06 for F1-1: Na5Zn3CuSi3Se3Cl18

Its self-consistent runs, the preliminary ones and those for corrections included. Energies and band edges depend on the cutoff and k-points, and different programs and functionals share no zero. A gap that is reported also takes in k-points off these meshes
| Program | Functional | Cutoff (eV) | Cell | Å³/atom | k-points | Energy (eV) | Band edges on its mesh (eV) | Pressure (GPa) | Largest force (eV/Å) |
| --- | --- | --- | --- | --- | --- | --- | --- | --- | --- |
| Our DFT code | r2scan+rvv10 | 500 | Na5Cu1Zn3Si3Se3Cl18 | 25.262 | 10 | −61929.11468 | 3.2318 6.2224 | 0.059 | 0.0391 |
| Our DFT code | r2scan+rvv10 | 500 | Na5Cu1Zn3Si3Se3Cl18 | 25.351 | 10 | −61929.11719 | 3.2088 6.1906 | −0.000 | 0.0041 |
| Our DFT code | r2scan+rvv10 | 500 | Na5Cu1Zn3Si3Se3Cl18 | 25.351 | 30 | −61929.11730 | 3.2088 6.1906 | −0.000 | 0.0041 |
| Our DFT code | r2scan (the frozen core as stored) | 500 | Na5Cu1Zn3Si3Se3Cl18 | 25.351 | 10 | −61952.94587 | 3.2239 6.2505 | 0.576 | 0.0611 |
| Our DFT code | r2scan (the frozen core as stored) | 500 | Na5Cu1Zn3Si3Se3Cl18 | 25.351 | 30 | −61952.94597 | 3.2239 6.2504 | 0.576 | 0.0611 |
| Our DFT code | r2scan (the frozen core as stored) | 500 | Na5Cu1Zn3Si3Se3Cl18 | 25.351 | 30 | −61952.94597 | 3.2239 6.2504 |  |  |
| Our DFT code | hse06 (the frozen core as stored) | 500 | Na5Cu1Zn3Si3Se3Cl18 | 25.351 | 4 | −61819.35087 | 2.3263 6.4531 |  |  |
| Our DFT code | r2scan (the frozen core as stored) | 500 | Na5Cu1Zn3Si3Se3Cl18 | 25.351 | 16 | −61952.94599 | 3.2221 6.2504 | 0.576 | 0.0611 |
| VASP | r2scan | 330 | Na5Cu1Zn3Si3Se3Cl18 | 25.351 | 16 | −279.72213 |  | 0.456 | 0.0925 |
| VASP | r2scan+rvv10 | 330 | Na5Cu1Zn3Si3Se3Cl18 | 25.351 | 16 | −272.18689 |  | −0.126 | 0.0659 |
| Our DFT code | r2scan | 500 | Na5Cu1Zn3Si3Se3Cl18 | 25.351 | 10 | −61952.96881 | 3.2285 6.2604 | 0.616 | 0.0455 |
| Our DFT code | r2scan | 500 | Na5Cu1Zn3Si3Se3Cl18 | 25.351 | 30 | −61952.96891 | 3.2285 6.2604 | 0.616 | 0.0454 |
| Our DFT code | r2scan | 500 | Na5Cu1Zn3Si3Se3Cl18 | 25.351 | 10 | −61952.96881 | 3.2285 6.2604 |  |  |

Its other runs
| Program | Run | Functional | Cutoff or basis | Atoms | k-mesh | Charge | Energy (eV) | Levels round the gap (eV) |
| --- | --- | --- | --- | --- | --- | --- | --- | --- |
| VASP | supercell | pbesol | 300 eV | 66 | one point |  | −240.49133 | 1.307 1.312 4.285 4.457 |
| VASP | supercell | pbesol | 300 eV | 66 | one point | +1 | −244.85912 | 1.378 1.403 4.237 4.437 |
| VASP | supercell | pbesol | 300 eV | 66 | one point | +1 | −244.92276 | 1.339 1.410 4.304 4.506 |
| VASP | supercell | pbesol | 300 eV | 66 | one point | +1 | −245.24447 | 1.389 1.452 4.355 4.548 |
| VASP | supercell | pbesol | 300 eV | 66 | one point | -1 | −239.00730 | 1.993 2.096 4.352 4.541 |
| VASP | supercell | pbesol | 300 eV | 66 | one point | -1 | −238.25701 | 1.264 2.337 4.345 4.512 |
| VASP | supercell | pbesol | 300 eV | 66 | one point | -1 | −238.99979 | 2.000 2.129 4.355 4.550 |
| VASP | supercell | pbesol | 300 eV | 66 | one point | -1 | −238.95799 | 1.901 2.095 4.335 4.537 |
| VASP | supercell | pbesol | 300 eV | 66 | one point | -1 | −238.65841 | 1.618 2.132 4.345 4.513 |
| VASP | supercell | pbesol | 300 eV | 66 | one point |  | −241.46597 | 1.554 2.938 4.390 4.609; 1.512 1.587 3.647 4.402 |
| VASP | supercell | pbesol | 300 eV | 66 | one point |  | −241.46911 | 1.581 2.942 4.389 4.605; 1.543 1.615 3.652 4.400 |
| VASP | supercell | r2scan+rvv10 | 330 eV | 66 | one point |  | −544.39626 | 1.207 1.211 4.538 4.690 |
| VASP | supercell | r2scan+rvv10 | 330 eV | 66 | one point | +1 | −551.86098 | 1.307 1.369 4.624 4.797 |
| VASP | supercell | r2scan+rvv10 | 330 eV | 66 | one point |  | −548.11324 | 1.504 2.643 4.658 4.848; 1.471 1.538 3.990 4.674 |
